# More states and competing phases in DFT: Ra2HoIn2I13

DFT here is VASP in r²SCAN+rVV10.

RaI2, as DFT relaxed it:
P-62m; a 9.354, b 9.354, c 5.269, α 90.0, β 90.0, γ 120.0
Ra 1b 0.000 0.000 0.500
Ra 2c 0.667 0.333 0.000
I 3g 0.592 0.000 0.500
I 3f 0.000 0.257 0.000
Ra has 9 I at 3.53–3.87 Å.

The relaxation of RaI2 on the coarser k-mesh, printed by the script:
step   energy/eV  volume/Å³  force/(eV/Å)  pressure/GPa  cycles
   1  -356.75298    414.157        0.0619        -0.851      12
   2  -356.78511    405.929        0.0593        -0.411      11
   3  -356.77507    398.939        0.2532         0.014      12
   4  -356.77646    392.675        0.1291         0.422      12
   5  -356.79163    397.168        0.0522         0.092      11
   6  -356.79404    398.594        0.0266         0.023      11
   7  -356.79518    399.275        0.0071        -0.029      15

VASP's OSZICAR for RaI2, on the final 5×3×3 k-mesh:
       N       E                     dE             d eps       ncg     rms          rms(c)
DAV:   1     0.283553261579E+03    0.28355E+03   -0.29552E+04   936   0.131E+03
DAV:   2    -0.295132705969E+03   -0.57869E+03   -0.55961E+03  1296   0.269E+02
DAV:   3    -0.367213373005E+03   -0.72081E+02   -0.71728E+02  1168   0.984E+01
DAV:   4    -0.370367909085E+03   -0.31545E+01   -0.31495E+01  1344   0.220E+01
DAV:   5    -0.370426306179E+03   -0.58397E-01   -0.58384E-01  1416   0.325E+00
DAV:   6    -0.370427299315E+03   -0.99314E-03   -0.99310E-03  1384   0.379E-01    0.151E+01
DAV:   7    -0.357029836711E+03    0.13397E+02   -0.24565E+00   960   0.666E+00    0.134E+01
DAV:   8    -0.356880406577E+03    0.14943E+00   -0.12069E-01  1280   0.139E+00    0.118E+01
DAV:   9    -0.357027182121E+03   -0.14678E+00   -0.35895E+00  1116   0.614E+00    0.303E+00
DAV:  10    -0.357031140028E+03   -0.39579E-02   -0.52184E-01  1128   0.240E+00    0.581E+00
DAV:  11    -0.356946776463E+03    0.84364E-01   -0.31891E-02  1256   0.779E-01    0.703E+00
DAV:  12    -0.356792766593E+03    0.15401E+00   -0.25287E-01  1156   0.183E+00    0.511E+00
DAV:  13    -0.356799530860E+03   -0.67643E-02   -0.18095E-01  1200   0.129E+00    0.161E+00
DAV:  14    -0.356800671340E+03   -0.11405E-02   -0.18644E-02  1332   0.467E-01    0.136E+00
DAV:  15    -0.356802024030E+03   -0.13527E-02   -0.14304E-03  1232   0.143E-01    0.152E+00
DAV:  16    -0.356801990943E+03    0.33087E-04   -0.24363E-04  1352   0.544E-02    0.152E+00
DAV:  17    -0.356799878771E+03    0.21122E-02   -0.66005E-03  1160   0.338E-01    0.417E-01
DAV:  18    -0.356800475729E+03   -0.59696E-03   -0.32552E-03  1192   0.178E-01    0.241E-01
DAV:  19    -0.356800462939E+03    0.12790E-04   -0.10405E-04  1400   0.448E-02    0.254E-01
DAV:  20    -0.356800475496E+03   -0.12557E-04   -0.65605E-06  1072   0.120E-02    0.262E-01
DAV:  21    -0.356800455395E+03    0.20101E-04   -0.41598E-04  1192   0.823E-02    0.509E-01
DAV:  22    -0.356800467011E+03   -0.11616E-04   -0.15374E-04  1144   0.374E-02    0.542E-01
DAV:  23    -0.356800454017E+03    0.12994E-04   -0.41311E-06   844   0.106E-02    0.506E-01
DAV:  24    -0.356800413619E+03    0.40398E-04   -0.57877E-05  1060   0.269E-02    0.316E-01
DAV:  25    -0.356800417310E+03   -0.36912E-05   -0.16741E-05  1088   0.134E-02    0.281E-01
DAV:  26    -0.356800416488E+03    0.82141E-06   -0.54573E-07   556   0.371E-03
   1 F= -.35680042E+03 E0= -.35680042E+03  d E =-.311778E-18

RaIn2I8, as DFT relaxed it:
C2/m; a 15.254, b 8.367, c 8.669, α 90.0, β 108.2, γ 90.0
Ra 2a 0.000 0.000 0.000
In 4i 0.799 0.000 0.315
I 4i 0.612 0.000 0.179
I 8j 0.889 0.252 0.230
I 4i 0.688 0.500 0.361
Ra has 6 I at 3.52–3.66 Å; In has 4 I at 2.73–2.76 Å.

The relaxation of RaIn2I8 on the coarser k-mesh, printed by the script:
step   energy/eV  volume/Å³  force/(eV/Å)  pressure/GPa  cycles
   1  -313.46462    631.198         0.111        -0.284       9
   2  -313.48401    618.646        0.1489        -0.126      12
   3  -313.52706    604.846        0.0955        -0.195      16
   4  -313.55462    589.055        0.0859        -0.107      12
   5  -313.57235    577.755        0.0734        -0.007      10
   6  -313.58854    568.047        0.0607         0.084      15
   7  -313.60045    562.199        0.0566         0.077      16
   8  -313.61196    555.779        0.0822         0.125      11
   9  -313.62448    549.345        0.1218          0.17      11
  10  -313.63661    542.583        0.1665         0.225      15
  11  -313.64717    536.469        0.2165         0.279      15
  12  -313.65524    532.067        0.2224         0.271      14
  13  -313.66828    537.805        0.1517         0.185      10
  14  -313.69261    543.582        0.0847         -0.03      12
  15  -313.71268    536.537         0.076         0.045      13
  16  -313.73759    528.892          0.08         0.047      16
  17  -313.76082    520.678        0.1124         0.078      13
  18  -313.76636    519.851        0.0992         0.019      11
  19   -313.7737    524.059        0.0331        -0.047      11
  20  -313.77549    524.179        0.0316         0.017      10
  21  -313.77747    525.441        0.0301         0.023      10
  22  -313.77811    525.453        0.0159         0.026      10

VASP's OSZICAR for RaIn2I8, on the final 3×3×3 k-mesh:
       N       E                     dE             d eps       ncg     rms          rms(c)
DAV:   1    -0.313825061859E+03   -0.31383E+03   -0.26038E+00  2112   0.127E+01    0.374E+00
DAV:   2    -0.313824689221E+03    0.37264E-03   -0.20942E-01  2416   0.477E+00    0.283E+00
DAV:   3    -0.313827264759E+03   -0.25755E-02   -0.62014E-02  2352   0.301E+00    0.343E-01
DAV:   4    -0.313827167398E+03    0.97361E-04   -0.14303E-02  2368   0.987E-01    0.509E-01
DAV:   5    -0.313827285734E+03   -0.11834E-03   -0.10900E-03  2360   0.246E-01    0.474E-01
DAV:   6    -0.313827316580E+03   -0.30846E-04   -0.14030E-04  2472   0.101E-01    0.312E-01
DAV:   7    -0.313827246872E+03    0.69708E-04   -0.20107E-04  2296   0.151E-01    0.156E-01
DAV:   8    -0.313827249484E+03   -0.26117E-05   -0.75356E-05  1928   0.389E-02    0.141E-01
DAV:   9    -0.313827255253E+03   -0.57689E-05   -0.54580E-06  1240   0.330E-02    0.163E-01
DAV:  10    -0.313827239776E+03    0.15476E-04   -0.26043E-06  1104   0.384E-02    0.978E-02
DAV:  11    -0.313827233484E+03    0.62925E-05   -0.94571E-05  1992   0.528E-02    0.543E-02
DAV:  12    -0.313827233847E+03   -0.36315E-06   -0.12601E-05  1368   0.281E-02
   1 F= -.31382723E+03 E0= -.31382723E+03  d E =-.105520E-12
